# Thermal expansion and heat capacity: Na2Cu4TeCl8, polymorph S533

The nominal charges in Na2Cu4TeCl8 are Na +1, Cu +2, Te -2 and Cl -1.

Thermal expansion and heat capacity of polymorph S533, from harmonic phonons in the learned potential
| At 300 K | Value | Error bar | The bar covers |
| --- | --- | --- | --- |
| Volume expansion, first order (10⁻⁶/K) | 68.6 | ±13.4 | supercell, mesh and strain; the two theories |
| Volume expansion, quasi-harmonic over volume (10⁻⁶/K) | 73.9 | ±5.4 | the two theories; the fit's range |
| Grüneisen parameter, αBV/Cv | 1.00 | ±0.20 | supercell, mesh and strain; the two theories |
| Cp (J/(K mol of atoms)) | 24.50 | ±0.21 | supercell, mesh and strain; the expansion's bar |
| Vibrational entropy (J/(K mol of atoms)) | 40.77 | ±0.01 | supercell, mesh and strain |
| Static bulk modulus (GPa) | 26.0 | ±0.1 | supercell, mesh and strain |
| Bulk modulus, quasi-harmonic over volume (GPa) | 23.5 | ±0.7 | the fit's range |
| Cp (J/(g K)) | 0.517 | ±0.004 | supercell, mesh and strain; the expansion's bar |
| Debye temperature of the hot limit, from the mean square frequency (K) | 302 | not calculated | nothing |

Linear expansion of S533 at 300 K, to first order (10⁻⁶/K)
| Run | Along a | Along b | Along c | Least principal value | Middle | Greatest |
| --- | --- | --- | --- | --- | --- | --- |
| Main | 47.4 | −16.8 | 39.2 | −17.4 | 33.0 | 52.9 |
| Repeated with other settings | 43.6 | 2.9 | 34.6 | 0.1 | 22.1 | 58.7 |

Against temperature
| T (K) | Volume expansion, first order (10⁻⁶/K) | Volume expansion, quasi-harmonic over volume (10⁻⁶/K) | Cp, first order (J/(g K)) | Bulk modulus, quasi-harmonic over volume (GPa) |
| --- | --- | --- | --- | --- |
| 100 | 49.2 | 59.8 | 0.374 | 24.9 |
| 200 | 64.6 | 72.8 | 0.483 | 24.0 |
| 300 | 68.6 | 73.9 | 0.517 | 23.5 |
| 400 | 70.1 | 71.9 | 0.533 | 23.1 |
| 600 | 71.2 | 64.8 | 0.553 | 22.8 |

Sources of the error bar on the first-order volume expansion of S533, added in quadrature
| Source | Arithmetic | Change (10⁻⁶/K) |
| --- | --- | --- |
| supercell, mesh and strain | 80.92 − 68.58 | 12.34 |
| the two theories | 73.90 − 68.58 | 5.32 |

Limits and warnings
No bar covers anharmonicity beyond the quasi-harmonic level or the functional's error.
For these phonons DFT's structure of S533 was relaxed afresh in the learned potential, which changed it by 1.8% in volume and up to 0.56 Å in an atom's place. The phonons are those of the result, which can differ from the search's structure too.
With the force constants interpolated between the supercell's own wave vectors, S533 has imaginary modes down to 0.26i THz, which are left out of any sum that meets them. At q = (−1/22, 1/11, 5/22) in the conventional cell's reciprocal axes, interpolation gives 0.26i THz, and a supercell that holds that wave vector gives 0.36 THz. So that mode is an artefact of the interpolation.
In S533 59% of the rms force at 100 K isn't harmonic, so its values at that temperature and above are rough.
No separate long-range electric term is added to the phonons, so the splitting of longitudinal from transverse optical modes is missing at Γ and rough near it.
Values above room temperature assume that the phase survives.

Wall time and hardware
The relaxation and the phonons at rest, under strain and at each volume, with their tests, in the learned potential, for S533 (45 atoms in the cell): 15 s on one H100 and 20 CPU cores, both shared with up to five other calculations.


The route over volume fits a parabola to the phonons' free energy and entropy. On the same volumes, other polynomials give:
| T (K) | Fit | Volume expansion (10⁻⁶/K) | Bulk modulus (GPa) |
| --- | --- | --- | --- |
| 300 | Parabola, as above | 73.9 | 23.5 |
| 300 | Cubic | 70.5 | 24.7 |
| 300 | Quartic | 72.4 | 25.1 |
| 600 | Parabola, as above | 64.8 | 22.8 |
| 600 | Cubic | 50.0 | 28.3 |
| 600 | Quartic | 30.5 | 44.9 |
So these quasi-harmonic values hang on the fit's order, which no bar covers. The higher orders also follow the noise more, so they
  don't replace the parabola's.